# A search for the voltage window for F1-1: Na5Zn3CuSi3Se3Cl18

Its self-consistent runs, the preliminary ones and those for corrections included. Energies and band edges depend on the cutoff and k-points, and different programs and functionals share no zero
| Program | Functional | Cutoff (eV) | Cell | Å³/atom | k-points | Energy (eV) | Pressure (GPa) | Largest force (eV/Å) |
| --- | --- | --- | --- | --- | --- | --- | --- | --- |
| VASP | r2scan+rvv10 (spin) | 500 | Na1Cl1 | 21.943 | 10 | −13.30872 |  | 0.0000 |
| VASP | r2scan+rvv10 | 600 | Na1Cl1 | 21.407 | 8 | −13.31157 | 0.001 | 0.0000 |
| VASP | r2scan+rvv10 | 600 | Na1Cl1 | 21.407 | 22 | −13.31333 | 0.087 | 0.0000 |
| VASP | r2scan+rvv10 (spin) | 500 | Si4Cl16 | 35.023 | 6 | −155.75667 |  | 0.0757 |
| VASP | r2scan+rvv10 | 600 | Si4Cl16 | 27.499 | 4 | −156.29109 | −0.043 | 0.0112 |
| VASP | r2scan+rvv10 | 600 | Si4Cl16 | 27.277 | 5 | −156.29468 | 0.009 | 0.0015 |
| VASP | r2scan+rvv10 | 600 | Si4Cl16 | 27.277 | 15 | −156.29579 | 0.082 | 0.0023 |
| VASP | r2scan+rvv10 (spin) | 500 | Cu6Se4 | 17.336 | 8 | −121.78538 |  | 0.0428 |
| VASP | r2scan+rvv10 (spin) | 600 | Cu6Se4 | 17.065 | 12 | −121.77537 | 0.051 | 0.0055 |
| VASP | r2scan+rvv10 | 500 | Cu6Se4 | 17.065 | 26 | −121.79115 |  | 0.0293 |
| VASP | r2scan+rvv10 (spin) | 500 | Cu6Se4 | 17.065 | 26 | −121.79847 |  | 0.0218 |
| VASP | r2scan+rvv10 (spin) | 600 | Cu6Se4 | 17.065 | 42 | −121.77270 | −0.048 | 0.0100 |
| VASP | r2scan+rvv10 (spin) | 500 | Zn1Se1 | 22.706 | 10 | −24.29481 |  | 0.0000 |
| VASP | r2scan+rvv10 | 600 | Zn1Se1 | 22.578 | 8 | −24.25036 | −0.082 | 0.0000 |
| VASP | r2scan+rvv10 | 600 | Zn1Se1 | 22.578 | 22 | −24.31067 | −0.238 | 0.0000 |
| VASP | r2scan+rvv10 (spin) | 500 | Na8Zn4Cl16 | 25.112 | 5 | −203.49900 |  | 0.0384 |
| VASP | r2scan+rvv10 | 600 | Na8Zn4Cl16 | 24.111 | 4 | −203.59006 | −0.005 | 0.0064 |
| VASP | r2scan+rvv10 | 600 | Na8Zn4Cl16 | 24.111 | 12 | −203.60371 | 0.084 | 0.0069 |
| VASP | r2scan+rvv10 (spin) | 500 | Cu16Si4 | 11.700 | 4 | −205.63781 |  | 0.0251 |
| VASP | r2scan+rvv10 | 600 | Cu16Si4 | 11.545 | 6 | −205.21805 | 0.127 | 0.0027 |
| VASP | r2scan+rvv10 (spin) | 500 | Cu16Si4 | 11.545 | 11 | −205.45633 |  | 0.2120 |
| VASP | r2scan+rvv10 | 500 | Cu16Si4 | 11.545 | 11 | −205.45634 |  | 0.2120 |
| VASP | r2scan+rvv10 | 600 | Cu16Si4 | 11.545 | 22 | −205.35484 | −0.018 | 0.1919 |
| VASP | r2scan+rvv10 (spin) | 500 | Cu4Se4 | 19.697 | 7 | −100.33970 |  | 0.0917 |
| VASP | r2scan+rvv10 | 600 | Cu4Se4 | 19.409 | 14 | −100.39428 | 0.002 | 0.0152 |
| VASP | r2scan+rvv10 (spin) | 500 | Cu4Se4 | 19.409 | 25 | −100.38199 |  | 0.0775 |
| VASP | r2scan+rvv10 | 500 | Cu4Se4 | 19.409 | 25 | −100.38199 |  | 0.0776 |
| VASP | r2scan+rvv10 | 600 | Cu4Se4 | 19.409 | 50 | −100.36423 | 0.097 | 0.0505 |
| VASP | r2scan+rvv10 (spin) | 500 | Cu2Se4 | 19.558 | 16 | −78.63233 |  | 0.0204 |
| VASP | r2scan+rvv10 | 600 | Cu2Se4 | 19.260 | 20 | −78.58261 | −0.057 | 0.0054 |
| VASP | r2scan+rvv10 (spin) | 500 | Cu2Se4 | 19.260 | 45 | −78.63601 |  | 0.0057 |
| VASP | r2scan+rvv10 | 500 | Cu2Se4 | 19.260 | 45 | −78.63601 |  | 0.0052 |
| VASP | r2scan+rvv10 | 600 | Cu2Se4 | 19.260 | 81 | −78.63575 | −0.075 | 0.0221 |
